# A molecule's splitting by DFT for F1-1: CsAlSnAs2

Its self-consistent runs, the preliminary ones and those for corrections included. Energies and band edges depend on the cutoff and k-points, and different programs and functionals share no zero. A gap that is reported also takes in k-points off these meshes
| Program | Functional | Cutoff (eV) | Cell | Å³/atom | k-points | Energy (eV) | Band edges on its mesh (eV) | Pressure (GPa) | Largest force (eV/Å) |
| --- | --- | --- | --- | --- | --- | --- | --- | --- | --- |
| Our DFT code | r2scan | 500 | Cs4Al4Sn4As8 | 30.432 | 9 | −87987.44535 | 6.9485 7.9810 | 0.595 | 0.0305 |
| Our DFT code | r2scan | 500 | Cs4Al4Sn4As8 | 31.094 | 9 | −87987.47953 | 6.7238 7.7770 | 0.004 | 0.0078 |
| Our DFT code | r2scan | 500 | Cs4Al4Sn4As8 | 31.094 | 20 | −87987.49918 | 6.7226 7.7759 | −0.000 | 0.0072 |
| Our DFT code | r2scan | 500 | Cs8Al8As16Sn8 | 84.361 | 2 | −175967.81511 | 0.3955 1.6149 | −0.193 | 0.0148 |
| Our DFT code | r2scan | 500 | H2 | 975.000 | 1 | −31.89133 | −10.8017 0.0955 | 0.000 | 0.0074 |
| Our DFT code | r2scan | 500 | Cs8Al8As16Sn8H2 | 80.343 | 2 | −175999.06504 | 0.3818 1.7430 | −0.166 | 0.2009 |
| Our DFT code | r2scan | 500 | Cs8Al8As16Sn8H2 | 80.343 | 2 | −175998.74353 | 0.3299 1.7182 | −0.130 | 0.2346 |
| Our DFT code | r2scan | 500 | Cs8Al8As16Sn8H2 | 80.343 | 2 | −175998.40909 | 0.1595 1.2701 | −0.168 | 0.1815 |
| Our DFT code | r2scan | 500 | Cs8Al8As16Sn8H2 | 80.343 | 2 | −175998.68367 | 0.4529 1.6638 | −0.244 | 0.6863 |
| Our DFT code | r2scan | 500 | Cs8Al8As16Sn8H2 | 80.343 | 2 | −175999.07173 | 0.3930 1.7545 | −0.170 | 0.1924 |
| Our DFT code | r2scan | 500 | Cs8Al8As16Sn8H2 | 80.343 | 2 | −175999.11141 | 0.3798 1.7329 | −0.157 | 0.4793 |
| Our DFT code | r2scan | 500 | Cs8Al8As16Sn8H2 | 80.343 | 2 | −175999.71628 | 0.4072 1.6328 | −0.194 | 0.1107 |
| Our DFT code | r2scan | 500 | Cs8Al8As16Sn8H2 | 80.343 | 2 | −175999.71551 | 0.4119 1.6440 | −0.191 | 0.0417 |
| Our DFT code | r2scan | 500 | Cs8Al8As16Sn8H2 | 80.343 | 2 | −175999.71284 | 0.4147 1.6548 | −0.192 | 0.0435 |
| Our DFT code | r2scan | 500 | Cs8Al8As16Sn8H2 | 80.343 | 2 | −175999.70671 | 0.4193 1.6705 | −0.192 | 0.0491 |
| Our DFT code | r2scan | 500 | Cs8Al8As16Sn8H2 | 80.343 | 2 | −175999.69635 | 0.4239 1.6893 | −0.189 | 0.0605 |
| Our DFT code | r2scan | 500 | Cs8Al8As16Sn8H2 | 80.343 | 2 | −175999.67980 | 0.4286 1.7082 | −0.184 | 0.0840 |
| Our DFT code | r2scan | 500 | Cs8Al8As16Sn8H2 | 80.343 | 2 | −175999.76182 | 0.4145 1.6298 | −0.188 | 0.1504 |
| Our DFT code | r2scan | 500 | Cs8Al8As16Sn8H2 | 80.343 | 2 | −175999.71858 | 0.4105 1.6232 | −0.183 | 0.0885 |
| Our DFT code | r2scan | 500 | Cs8Al8As16Sn8H2 | 80.343 | 2 | −175999.72489 | 0.4128 1.6248 | −0.182 | 0.0917 |
| Our DFT code | r2scan | 500 | Cs8Al8As16Sn8H2 | 80.343 | 2 | −175999.73263 | 0.4234 1.6329 | −0.184 | 0.0610 |
| Our DFT code | r2scan | 500 | Cs8Al8As16Sn8H2 | 80.343 | 2 | −175999.76282 | 0.4065 1.6254 | −0.189 | 0.2425 |
| Our DFT code | r2scan | 500 | Cs8Al8As16Sn8H2 | 80.343 | 2 | −175999.76765 | 0.4065 1.6238 | −0.194 | 0.0155 |
| Our DFT code | r2scan | 500 | Cs8Al8As16Sn8H2 | 80.343 | 2 | −175999.76698 | 0.4068 1.6236 | −0.193 | 0.0443 |
| Our DFT code | r2scan | 500 | Cs8Al8As16Sn8H2 | 80.343 | 2 | −175999.97863 | 0.3836 1.7125 | −0.163 | 0.2775 |
| Our DFT code | r2scan | 500 | Cs8Al8As16Sn8H2 | 80.343 | 6 | −175999.39973 | 0.3823 1.6617 | −0.186 | 0.1980 |
| Our DFT code | r2scan | 500 | Cs8Al8As16Sn8 | 84.361 | 6 | −175968.16508 | 0.3838 1.6107 | −0.210 | 0.0426 |
| Our DFT code | r2scan | 500 | Cs8Al8As16Sn8H2 | 80.343 | 6 | −176000.12074 | 0.3937 1.6181 | −0.211 | 0.0435 |
| Our DFT code | r2scan | 500 | Cs8Al8As16Sn8H2 | 80.343 | 6 | −176000.31795 | 0.3723 1.6418 | −0.181 | 0.2823 |

Further known sources of error: the slab's atoms that were held still.
